# The filling of voids for S1: Ta4Se3O19

Its self-consistent runs, the preliminary ones and those for corrections included. Energies and band edges depend on the cutoff and k-points, and different programs and functionals share no zero
| Program | Functional | Cutoff (eV) | Cell | Å³/atom | k-points | Energy (eV) | Pressure (GPa) | Largest force (eV/Å) |
| --- | --- | --- | --- | --- | --- | --- | --- | --- |
| VASP | r2scan+rvv10 (spin) | 600 | Ta4Se3O19 | 13.655 | 7 | −405.58871 | 0.059 | 0.0263 |
| VASP | r2scan+rvv10 (spin) | 500 | Ta4Se3O19H1 | 13.132 | 10 | −408.40428 |  | 2.3663 |
| VASP | r2scan+rvv10 (spin) | 600 | Ta4Se3O19H1 | 13.036 | 14 | −409.04067 | −0.012 | 0.0220 |
| VASP | r2scan+rvv10 (spin) | 500 | Ta4Se3O19H1 | 13.090 | 10 | −408.55060 |  | 4.8152 |
| VASP | r2scan+rvv10 (spin) | 600 | Ta4Se3O19H1 | 13.050 | 10 | −409.28367 | −0.009 | 0.0162 |
| VASP | r2scan+rvv10 (spin) | 500 | Ta4Se3O19H1 | 13.050 | 10 | −409.25787 |  | 0.0773 |
| VASP | r2scan+rvv10 (spin) | 600 | Ta4Se3O19H1 | 13.051 | 10 | −409.28340 | 0.005 | 0.0107 |
| VASP | r2scan+rvv10 | 500 | Ta4Se3O19H1 | 13.051 | 10 | −408.58301 |  | 0.1026 |
| VASP | r2scan+rvv10 (spin) | 500 | Ta4Se3O19H1 | 13.051 | 10 | −409.25813 |  | 0.0619 |
| VASP | r2scan+rvv10 (spin) | 600 | Ta4Se3O19H1 | 13.051 | 31 | −409.28365 | −0.048 | 0.0112 |
| VASP | r2scan+rvv10 | 600 | Ta4Se3O19H1 | 13.047 | 10 | −408.60870 | 0.004 | 0.0118 |
| VASP | r2scan+rvv10 | 600 | Ta4Se3O19H1 | 13.030 | 31 | −408.60900 | 0.029 | 0.0080 |
| VASP | r2scan+rvv10 | 600 | Ta4Se3O19H1 | 13.030 | 74 | −408.60902 | −0.010 | 0.0075 |
| VASP | r2scan+rvv10 (spin) | 500 | O8 | 12.975 | 12 | −45.84282 |  | 0.6843 |
| VASP | r2scan+rvv10 (spin) | 600 | O8 | 16.454 | 12 | −46.56325 | 0.070 | 0.0352 |
| VASP | r2scan+rvv10 (spin) | 600 | O8 | 16.393 | 9 | −46.56359 | 0.007 | 0.0042 |
| VASP | r2scan+rvv10 | 500 | O8 | 16.393 | 9 | −40.87265 |  | 0.2181 |
| VASP | r2scan+rvv10 (spin) | 500 | O8 | 16.393 | 9 | −46.54343 |  | 0.1065 |
| VASP | r2scan+rvv10 (spin) | 500 | O8 | 16.393 | 9 | −46.54144 |  | 0.0978 |
| VASP | r2scan+rvv10 (spin) | 500 | O16 | 16.393 | 9 | −93.06972 |  | 0.0945 |
| VASP | r2scan+rvv10 (spin) | 500 | O16 | 16.393 | 10 | −93.08538 |  | 0.0902 |
| VASP | r2scan+rvv10 (spin) | 600 | O8 | 16.393 | 26 | −46.56325 | −0.108 | 0.0045 |
| VASP | r2scan+rvv10 (spin) | 500 | O8 | 12.975 | 24 | −45.84319 |  | 0.6848 |
| VASP | r2scan+rvv10 (spin) | 500 | O8 | 12.975 | 24 | −46.15198 |  | 0.6853 |
| VASP | r2scan+rvv10 (spin) | 500 | O16 | 12.975 | 22 | −92.15458 |  | 0.7489 |
| VASP | r2scan+rvv10 (spin) | 500 | Ta4O10 | 11.979 | 13 | −304.36861 |  | 0.1616 |
| VASP | r2scan+rvv10 | 600 | Ta4O10 | 11.812 | 12 | −304.39699 | 0.010 | 0.0257 |
| VASP | r2scan+rvv10 | 600 | Ta4O10 | 11.812 | 37 | −304.39515 | 0.002 | 0.0280 |
| VASP | r2scan+rvv10 (spin) | 500 | H36Se2O24 | 9.368 | 4 | −351.91624 |  | 0.1563 |
| VASP | r2scan+rvv10 | 600 | H36Se2O24 | 9.160 | 4 | −352.07758 | −0.007 | 0.0174 |
| VASP | r2scan+rvv10 | 600 | H36Se2O24 | 9.160 | 14 | −352.07709 | −0.150 | 0.0172 |
| VASP | r2scan+rvv10 (spin) | 500 | Ta8Se8O36 | 14.596 | 5 | −834.00848 |  | 0.1244 |
| VASP | r2scan+rvv10 | 600 | Ta8Se8O36 | 14.238 | 4 | −834.15866 | 0.045 | 0.0191 |
| VASP | r2scan+rvv10 | 600 | Ta8Se8O36 | 14.238 | 14 | −834.16024 | 0.007 | 0.0189 |
| VASP | r2scan+rvv10 (spin) | 600 | Ta4Se3O19H1 | 13.051 | 31 | −409.28365 | −0.043 | 0.0110 |
